# Powder patterns and thermal motion: KRbTlV3Cl9, polymorph S1264

DFT here is VASP in r²SCAN+rVV10.

The nominal charges in KRbTlV3Cl9 are K +1, Rb +1, Tl +1, V +2 and Cl -1.

Conventional cell of polymorph S1264 in DFT, without thermal expansion
| Space group | a (Å) | b | c | α (°) | β | γ |
| --- | --- | --- | --- | --- | --- | --- |
| P-1 | 8.568 | 9.496 | 9.582 | 77.2 | 81.6 | 82.1 |

Its highest X-ray peaks from 2θ = 3.1° to 70°, simulated for a wavelength of 1.5406 Å and lines 0.12° wide, each given by the reflection that adds the most at its top, and how far the learned potential's own cell would shift that
| h k l | d (Å) | 2θ (°) | Peak's height (highest = 100) | Shift in 2θ (°) |
| --- | --- | --- | --- | --- |
| 0 1 0 | 9.206 | 9.60 | 75 | 0.25 |
| 1 1 −2 | 3.423 | 26.01 | 100 | 0.01 |
| 2 2 2 | 3.052 | 29.23 | 66 | 0.56 |
| −1 1 3 | 2.795 | 32.00 | 78 | −0.07 |
| −1 3 1 | 2.785 | 32.11 | 80 | 0.52 |
| 1 3 −1 | 2.663 | 33.63 | 67 | 0.84 |

Mean square displacements in S1264 at 300 K, in the learned potential (Å²)
| Cl | K | V | Rb | Tl |
| --- | --- | --- | --- | --- |
| 0.0256 | 0.0518 | 0.0175 | 0.0360 | 0.0549 |

Limits and warnings
Texture, absorption, anomalous scattering and diffuse scattering are left out.
No thermal expansion could be calculated for S1264, so its cell is the static one, and a warm sample's lines would shift.
The neutron pattern is the nuclei's alone, with no magnetic lines.
In S1264 52% of the rms force at 600 K isn't harmonic, so its values at that temperature and above are rough.
For K in S1264 67% of the rms force isn't harmonic at 300 K, so that element's motion is rough from there.
No separate long-range electric term is added to the phonons, so the splitting of longitudinal from transverse optical modes is missing at Γ and rough near it.
